# Thermal conductivity of the lattice: Na2Cu4TeCl8, polymorph S39

The nominal charges in Na2Cu4TeCl8 are Na +1, Cu +2, Te -2 and Cl -1.

Thermal conductivity of the lattice of polymorph S39, from three-phonon and isotope scattering in the learned potential (phono3py, relaxation times, with the terms between branches)
| T (K) | Mean over directions (W/(m K)) | Share from coherence between branches |
| --- | --- | --- |
| 100 | 0.393 | 46% |
| 200 | 0.365 | 72% |
| 300 | 0.362 | 81% |
| 600 | 0.372 | 91% |
| 900 | 0.382 | 94% |

At 300 K, in W/(m K)
| Mean | Error bar | Along a | Along b | Along c | Mean with 30 nm grains |
| --- | --- | --- | --- | --- | --- |
| 0.36 | ±0.03 | 0.408 | 0.401 | 0.279 | 0.356 |

Sources of the error bar of S39, added in quadrature
| Source | Arithmetic | Change (W/(m K)) |
| --- | --- | --- |
| Mesh, carried on to an endless one | (0.362 − 0.351)/(∛(196/75) − 1) | 0.029 |
| Range of the constants | 0.349 − 0.351 | −0.002 |

Diffusivity κ/C and effusivity √(κC) of S39, from the mean conductivity and the harmonic heat capacity
| T (K) | κ (W/(m K)) | C (MJ/(m³ K)) | Diffusivity (mm²/s) | Effusivity (W √s/(m² K)) |
| --- | --- | --- | --- | --- |
| 100 | 0.393 | 1.28 | 0.308 | 710 |
| 300 | 0.362 | 1.73 | 0.210 | 790 |
| 600 | 0.372 | 1.79 | 0.208 | 820 |

The modes of S39 at 300 K, with medians weighted by the heat carried as particles
| Median frequency (THz) | Speed (km/s) | Lifetime (ps) | Mean free path (nm) |
| --- | --- | --- | --- |
| 0.7 | 1.07 | 1.8 | 2.0 |

Anharmonicity of S39
| T (K) | Width ÷ frequency, capped at 100%, mean by heat capacity | Heat capacity in overdamped modes | Anharmonic share of the rms force |
| --- | --- | --- | --- |
| 100 | 4.4% | 0.0% | 29% |
| 300 | 13.7% | 0.0% | 46% |
| 600 | 27.4% | 0.0% | 84% |

Limits and warnings
The bar is the mean's alone, and covers the mesh and the range of the third-order constants, but those constants weren't tested against DFT for S39. It doesn't cover the harmonic supercell's size, four-phonon scattering, the shift of frequencies with temperature or defects, which may matter more.
In S39 the modes' widths at 300 K average 14% of their frequencies, counting none as over 100%, and modes wider than their frequency hold 0.0% of the heat capacity. The theory takes the widths to be small, so the value is far rougher than its bar.
For these phonons DFT's structure of S39 was relaxed afresh in the learned potential, which changed it by 2.1% in volume and up to 0.64 Å in an atom's place. The phonons are those of the result, which can differ from the search's structure too.
In S39 46% of the rms force at 300 K isn't harmonic, so its values at that temperature and above are rough.
No separate long-range electric term is added to the phonons, so the splitting of longitudinal from transverse optical modes is missing at Γ and rough near it.
The values are for a perfect crystal, and assume that the phase survives at each temperature.

Wall time and hardware
The test of anharmonicity, the third-order constants and phono3py's three runs, in the learned potential, for S39 (30 atoms in the cell): 804 s on one H100 and 20 CPU cores, both shared with up to five other calculations.




